# Inelastic neutron scattering: MoXeO3, polymorph S63

The nominal charges in MoXeO3 are Mo +4, Xe +2 and O -2.

Inelastic neutron scattering of polymorph S63: peaks of a powder's coherent one-phonon spectrum at 20 K, from the learned potential's phonons, averaged over Q from 2 to 10 1/Å
A peak is a bin, 1.30 meV wide, that stands over three combined standard errors above the dip between it and any higher one. The search starts after the first bin that lies wholly above 0.1 THz, and at most the ten highest are listed. The spectrum is highest at 2.0 meV, with S = 0.2996 ±0.0056, but that bin doesn't pass this test, so the table omits it.
| Energy (meV) | THz | S (fm² per meV and atom) | Standard error of S over ten batches of directions |
| --- | --- | --- | --- |
| 12.4 | 3.00 | 0.1171 | ±0.0034 |
| 18.9 | 4.57 | 0.1062 | ±0.0026 |
| 25.4 | 6.15 | 0.0543 | ±0.0020 |
| 29.3 | 7.09 | 0.0714 | ±0.0015 |
| 35.9 | 8.67 | 0.0385 | ±0.0019 |
| 46.3 | 11.19 | 0.0455 | ±0.0012 |
| 50.2 | 12.14 | 0.0480 | ±0.0012 |
| 54.1 | 13.09 | 0.0182 | ±0.0010 |
| 59.3 | 14.35 | 0.0190 | ±0.0011 |
| 124.5 | 30.11 | 0.0197 | ±0.0006 |

Limits and warnings
The bars cover the sampling alone. Incoherent scattering, absorption, scattering by several phonons and the modes' widths are left out, as is which Q and E an instrument can reach.
For these phonons DFT's structure of S63 was relaxed afresh in the learned potential, which changed it by −0.1% in volume and up to 0.75 Å in an atom's place. The phonons are those of the result, which can differ from the search's structure too.
With the force constants interpolated between the supercell's own wave vectors, S63 has imaginary modes down to 0.08i THz, which are left out of any sum that meets them. At q = (0, −1/8, −1/8) in the conventional cell's reciprocal axes, interpolation gives 0.08i THz, and a supercell that holds that wave vector gives 0.11 THz. So that mode is an artefact of the interpolation.
In S63 47% of the rms force at 600 K isn't harmonic, so its values at that temperature and above are rough.
For Xe in S63 42% of the rms force isn't harmonic at 100 K, so that element's motion is rough from there.
No separate long-range electric term is added to the phonons, so the splitting of longitudinal from transverse optical modes is missing at Γ and rough near it.

Wall time and hardware
The phonons, the pair distributions and the neutron spectra together, in the learned potential, for S63 (40 atoms in the cell): 39 s on one H100 and 20 CPU cores, both shared with up to five other calculations.
